# Inelastic neutron scattering: V2Fe5Te2S8, polymorph S605

The nominal charges in V2Fe5Te2S8 are V +5, Fe +2, Te -2 and S -2.

Inelastic neutron scattering of polymorph S605: peaks of a powder's coherent one-phonon spectrum at 20 K, from the learned potential's phonons, averaged over Q from 2 to 10 1/Å
A peak is a bin, 0.54 meV wide, that stands over three combined standard errors above the dip between it and any higher one. The search starts after the first bin that lies wholly above 0.1 THz, and at most the ten highest are listed.
| Energy (meV) | THz | S (fm² per meV and atom) | Standard error of S over ten batches of directions |
| --- | --- | --- | --- |
| 3.5 | 0.85 | 0.0898 | ±0.0054 |
| 6.2 | 1.51 | 0.0983 | ±0.0065 |
| 10.6 | 2.56 | 0.2692 | ±0.0049 |
| 12.2 | 2.95 | 0.2532 | ±0.0062 |
| 14.9 | 3.61 | 0.2436 | ±0.0064 |
| 16.0 | 3.87 | 0.2250 | ±0.0073 |
| 18.7 | 4.53 | 0.0965 | ±0.0022 |
| 20.4 | 4.92 | 0.0975 | ±0.0055 |
| 31.2 | 7.55 | 0.0359 | ±0.0008 |
| 35.6 | 8.60 | 0.0301 | ±0.0006 |

Limits and warnings
The bars cover the sampling alone. Incoherent scattering, absorption, scattering by several phonons and the modes' widths are left out, as is which Q and E an instrument can reach.
With the force constants interpolated between the supercell's own wave vectors, S605 has imaginary modes down to 1.54i THz, which are left out of any sum that meets them. At q = (5/22, −3/11, −3/11) in the conventional cell's reciprocal axes, interpolation gives 1.54i THz, and a supercell that holds that wave vector gives 1.92i THz. So the structure may distort when cold, and values that hang on the lowest modes are unsure.
In S605 44% of the rms force at 600 K isn't harmonic, so its values at that temperature and above are rough.
For Te in S605 42% of the rms force isn't harmonic at 300 K, so that element's motion is rough from there.
No separate long-range electric term is added to the phonons, so the splitting of longitudinal from transverse optical modes is missing at Γ and rough near it.
The potential has no spins, and magnetic scattering is left out.

Wall time and hardware
The phonons, the pair distributions and the neutron spectra together, in the learned potential, for S605 (34 atoms in the cell): 33 s on one H100 and 20 CPU cores, both shared with up to five other calculations.
